# Phonons of WO3 in DFT: Ru5W3O20

Calculated with VASP (r²SCAN+rVV10) and phonopy.

## The displacements

| Run | Atom | Displacement (Å) | Energy above the undisplaced cell (meV) | Restoring force over displacement (eV/Å²) | Electronic steps |
| --- | --- | --- | --- | --- | --- |
| 1 | O 1 | 0.0000 0.0200 0.0000 | 4.38 | 23.034 | 10 |
| 2 | O 1 | 0.0096 0.0098 0.0146 | 1.62 | 7.708 | 10 |
| 3 | O 1 | 0.0200 0.0000 −0.0001 | 4.51 | 20.925 | 10 |
| 4 | O 5 | 0.0000 0.0200 0.0000 | 4.32 | 18.570 | 10 |
| 5 | O 5 | 0.0096 0.0098 0.0146 | 2.16 | 8.577 | 10 |
| 6 | O 5 | 0.0200 0.0000 −0.0001 | 5.05 | 23.906 | 10 |
| 7 | O 33 | 0.0000 0.0200 0.0000 | 2.23 | 8.950 | 10 |
| 8 | O 33 | 0.0096 0.0098 0.0146 | 4.17 | 17.952 | 10 |
| 9 | O 33 | 0.0200 0.0000 −0.0001 | 1.45 | 5.752 | 10 |
| 10 | W 49 | 0.0000 0.0200 0.0000 | 7.72 | 41.855 | 10 |
| 11 | W 49 | 0.0096 0.0098 0.0146 | 7.41 | 41.642 | 10 |
| 12 | W 49 | 0.0200 0.0000 −0.0001 | 8.52 | 42.234 | 10 |
| 13 | O 1 | 0.0000 −0.0200 0.0000 | 5.51 | 24.235 | 10 |
| 14 | O 1 | −0.0096 −0.0098 −0.0146 | 1.89 | 7.647 | 10 |
| 15 | O 1 | −0.0200 0.0000 0.0001 | 4.26 | 20.738 | 10 |
| 16 | O 5 | 0.0000 −0.0200 0.0000 | 3.62 | 18.950 | 10 |
| 17 | O 5 | −0.0096 −0.0098 −0.0146 | 1.71 | 8.560 | 10 |
| 18 | O 5 | −0.0200 0.0000 0.0001 | 5.27 | 25.556 | 10 |
| 19 | O 33 | 0.0000 −0.0200 0.0000 | 1.77 | 8.838 | 10 |
| 20 | O 33 | −0.0096 −0.0098 −0.0146 | 3.47 | 18.010 | 10 |
| 21 | O 33 | −0.0200 0.0000 0.0001 | 1.29 | 5.794 | 10 |
| 22 | W 49 | 0.0000 −0.0200 0.0000 | 9.73 | 43.217 | 10 |
| 23 | W 49 | −0.0096 −0.0098 −0.0146 | 9.83 | 42.390 | 10 |
| 24 | W 49 | −0.0200 0.0000 0.0001 | 9.01 | 43.271 | 10 |

## The run that the report quotes

```
DAV:   4    -0.127647753456E+04    0.49751E+00   -0.12198E+00  7624   0.411E+00    0.169E+00
DAV:   5    -0.127649336947E+04   -0.15835E-01   -0.96741E-02  7296   0.100E+00    0.128E+00
DAV:   6    -0.127649306802E+04    0.30146E-03   -0.58462E-03  7480   0.258E-01    0.822E-01
DAV:   7    -0.127649287889E+04    0.18912E-03   -0.83118E-04  7472   0.113E-01    0.154E-01
DAV:   8    -0.127649288467E+04   -0.57790E-05   -0.68579E-05  7808   0.371E-02    0.647E-02
DAV:   9    -0.127649288922E+04   -0.45524E-05   -0.18757E-05  6704   0.176E-02    0.345E-02
DAV:  10    -0.127649288959E+04   -0.36530E-06   -0.12674E-06  3384   0.792E-03
   1 F= -.12764929E+04 E0= -.12764929E+04  d E =-.108397E-77
```

```
  FREE ENERGIE OF THE ION-ELECTRON SYSTEM (eV)
  ---------------------------------------------------
  free  energy   TOTEN  =     -1276.49288959 eV

  energy  without entropy=    -1276.49288959  energy(sigma->0) =    -1276.49288959
 POSITION                                       TOTAL-FORCE (eV/Angst)
 -----------------------------------------------------------------------------------
     10.64453      2.75816      2.17049        -0.003304      0.024541      0.002037
     10.64453      7.84319      2.17049        -0.005432      0.023176     -0.000404
      5.38765      2.75816      2.20600        -0.005714      0.023676     -0.008441
      5.38765      7.84319      2.20600        -0.007237      0.027606     -0.006144
     13.19128     10.39904      5.95681        -0.029993      0.027444     -0.001347
     13.19128      5.31402      5.95681         0.027598     -0.026844      0.017936
      7.93440     10.39904      5.99231         0.038404     -0.045316     -0.008953
      7.93440      5.31402      5.99231         0.058937     -0.046885     -0.013409
     10.51128      4.86938      5.97683         0.039633     -0.004042      0.005261
     10.51128      9.95441      5.97683         0.038907      0.015674      0.005330
      5.25440      4.86938      6.01233        -0.009257      0.040285     -0.028111
      5.25440      9.95441      6.01233        -0.021599     -0.055633     -0.004161
      4.85961     12.49692      5.33565        -0.160508      0.149555      0.042464
      4.85961      7.41189      5.33565        -0.029845      0.018759     -0.008099
     10.11648     12.49692      5.30015         0.057896     -0.048791      0.009027
     10.11648      7.41189      5.30015         0.040839     -0.052844      0.013198
      2.81077      2.31352      2.22149        -0.005203      0.014725      0.002727
      2.81077      7.39855      2.22149        -0.003636      0.015488      0.000480
      8.06765      2.31352      2.18598         0.004302      0.020745     -0.006467
      8.06765      7.39855      2.18598         0.006378      0.024369     -0.007319
      2.31286      4.85604      1.54934        -0.004031      0.020590      0.006323
      2.31286      9.94107      1.54934        -0.000411      0.019251      0.007725
      7.56973      4.85604      1.51383         0.000609      0.018721     -0.001424
      7.56973      9.94107      1.51383         0.002494      0.015373     -0.003792
      4.99285     10.38570      1.52932         0.006818      0.025304      0.000321
      4.99285      5.30067      1.52932         0.006585      0.026703     -0.001893
     10.24973     10.38570      1.49382         0.002721      0.022313      0.007523
     10.24973      5.30067      1.49382         0.005889      0.024653      0.005467
     12.69336     12.94156      5.28466        -0.307259     -0.157163     -0.043040
     12.69336      7.85653      5.28466        -0.029669     -0.048008      0.012938
      7.43649     12.94156      5.32017         0.052680     -0.002963     -0.002256
      7.43649      7.85653      5.32017         0.038039      0.019553     -0.011518
      3.80014      4.27442      3.72140        -0.065055     -0.021171      0.016116
      3.80014      9.35944      3.72140        -0.009211     -0.009849     -0.013463
      9.05702      4.27442      3.68589         0.001872     -0.010904     -0.018380
      9.05702      9.35944      3.68589        -0.000200     -0.010096     -0.018482
      1.32349      1.73190      0.04943         0.010331      0.006310      0.060427
      1.32349      6.81693      0.04943         0.012656     -0.016576      0.040740
      6.58037      1.73190      0.01392         0.014002     -0.020320     -0.016942
      6.58037      6.81693      0.01392         0.014247      0.000505     -0.021177
     14.18065     13.52318      7.45672        -0.031837      0.009649     -0.028183
     14.18065      8.43815      7.45672        -0.008581      0.011205     -0.016379
      8.92377     13.52318      7.49223         0.000480      0.009484     -0.014384
      8.92377      8.43815      7.49223        -0.000979      0.010453     -0.015958
     11.70399     10.98066      3.78475         0.008979      0.014300      0.052009
     11.70399      5.89564      3.78475         0.008103     -0.000226      0.044822
      6.44712     10.98066      3.82026         0.011227      0.008717     -0.011186
      6.44712      5.89564      3.82026         0.011685      0.023275     -0.021380
      3.70516      3.74915      5.39727         0.874057      0.052307      0.010372
      3.72516      8.83418      5.39713         0.099316      0.025013      0.037513
      8.98204      3.74915      5.36163        -0.106412      0.069292      0.047170
      8.98204      8.83418      5.36163        -0.067313      0.047549      0.045489
      3.85841      3.87839      1.59080         0.018444     -0.044105      0.052165
      3.85841      8.96341      1.59080         0.006353     -0.044435      0.041139
      9.11528      3.87839      1.55529         0.006407     -0.045170      0.045673
      9.11528      8.96341      1.55529         0.018487     -0.044121      0.056121
     11.64573     11.37670      5.91535        -0.146090     -0.137551     -0.007027
     11.64573      6.29167      5.91535        -0.146979      0.152176     -0.052378
      6.38885     11.37670      5.95086        -0.146812      0.152944     -0.068272
      6.38885      6.29167      5.95086        -0.144691     -0.137788     -0.026637
     11.77898     11.50593      2.10902        -0.005376     -0.039622     -0.105263
     11.77898      6.42090      2.10902        -0.004315     -0.032961     -0.087419
      6.52210     11.50593      2.14452        -0.021652     -0.045458      0.002955
      6.52210      6.42090      2.14452        -0.016773     -0.062838      0.008221
 -----------------------------------------------------------------------------------
    total drift:                               -0.000276      0.000755      0.000118
```

## Frequencies at the wave vectors that the supercell holds, in THz

(0.500, 0.500, 0.000): 1.63 1.63 2.21 2.21 2.57 2.57 4.35 4.35 5.40 5.40 5.95 5.95 6.36 6.36 7.39 7.39 8.59 8.59 9.10 9.10 9.69 9.69 9.93 9.93 10.51 10.51 10.76 10.76 11.44 11.44 12.63 12.63 13.25 13.25 13.31 13.31 18.74 18.74 19.20 19.20 23.93 23.93 25.42 25.42 29.72 29.72 31.18 31.18

(0.500, 0.000, 0.500): 3.13 3.13 3.25 3.25 3.77 3.77 3.96 3.96 5.10 5.10 5.18 5.18 6.57 6.57 7.20 7.20 7.22 7.22 7.94 7.94 9.09 9.09 9.72 9.72 11.14 11.14 11.43 11.43 11.75 11.75 12.71 12.71 13.20 13.20 13.27 13.27 20.55 20.55 20.77 20.77 23.89 23.89 25.21 25.21 30.59 30.59 30.64 30.64

(0.000, 0.500, 0.500): 3.35 3.35 3.45 3.45 3.73 3.73 4.58 4.58 5.03 5.03 5.44 5.44 6.47 6.47 7.16 7.16 7.83 7.83 8.26 8.26 8.98 8.98 9.72 9.72 11.22 11.22 11.41 11.41 11.82 11.82 12.49 12.49 12.75 12.75 13.40 13.40 21.30 21.30 21.42 21.42 24.50 24.50 24.51 24.51 30.49 30.49 30.80 30.80

Further known sources of error: the phonons' missing dipole–dipole term.
